# A comparison of methods: Sc2SnI8

The nominal charges in Sc2SnI8 are Sc +3, Sn +2 and I -1.

VASP's OUTCAR for polymorph F1, relaxed in r2SCAN+D3(BJ)
  FREE ENERGIE OF THE ION-ELECTRON SYSTEM (eV)
  ---------------------------------------------------
  free  energy   TOTEN  =      -527.20892812 eV
  energy  without entropy=     -527.20892812  energy(sigma->0) =     -527.20892812
 Edisp (eV)   -3.14953
  in kB      -1.25004    -1.49595    -1.38687    -0.04955     0.07074     0.02449
  external pressure =       -1.38 kB  Pullay stress =        0.00 kB
 VOLUME and BASIS-vectors are now :
 -----------------------------------------------------------------------------
  energy-cutoff  :      600.00
  volume of cell :      870.45
      direct lattice vectors                 reciprocal lattice vectors
     7.406870140 -0.000929340  0.001564502     0.135005730 -0.068886171 -0.021686276
     3.664346140  7.180075902  0.004601445     0.000021133  0.139274607 -0.017317115
     3.667415827  2.034626904 16.368162696    -0.000012910 -0.000032569  0.061101153
  length of vectors
     7.406870364  8.061075844 16.896934501     0.153108283  0.140347066  0.061101163

VASP's OUTCAR for polymorph F1, relaxed in r2SCAN+D4
  FREE ENERGIE OF THE ION-ELECTRON SYSTEM (eV)
  ---------------------------------------------------
  free  energy   TOTEN  =      -526.50260618 eV
  energy  without entropy=     -526.50260618  energy(sigma->0) =     -526.50260618
  Edisp (eV):   -2.40450
  in kB      -1.17739    -1.37807    -1.29367    -0.04871     0.06713     0.01430
  external pressure =       -1.28 kB  Pullay stress =        0.00 kB
 VOLUME and BASIS-vectors are now :
 -----------------------------------------------------------------------------
  energy-cutoff  :      600.00
  volume of cell :      883.41
      direct lattice vectors                 reciprocal lattice vectors
     7.434535310  0.000274057  0.002051882     0.134515862 -0.068359464 -0.021535835
     3.679200461  7.235499338  0.013742978    -0.000000286  0.138240710 -0.017428125
     3.682508492  2.071040455 16.427530684    -0.000016801 -0.000107111  0.060890692
  length of vectors
     7.434535598  8.117213535 16.962129635     0.152418258  0.139334968  0.060890788

VASP's OUTCAR for polymorph F1, relaxed in r2SCAN+rVV10
  FREE ENERGIE OF THE ION-ELECTRON SYSTEM (eV)
  ---------------------------------------------------
  free  energy   TOTEN  =      -518.40561421 eV
  energy  without entropy=     -518.40561421  energy(sigma->0) =     -518.40561421
  in kB      -1.20287    -1.21781    -1.36780    -0.03192     0.12758     0.00482
  external pressure =       -1.26 kB  Pullay stress =        0.00 kB
 VOLUME and BASIS-vectors are now :
 -----------------------------------------------------------------------------
  energy-cutoff  :      600.00
  volume of cell :      864.81
      direct lattice vectors                 reciprocal lattice vectors
     7.393119063 -0.005068201 -0.005715397     0.135196517 -0.069246489 -0.021888286
     3.663349520  7.150888619  0.004484740     0.000082614  0.139811171 -0.017114412
     3.671421190  1.999446066 16.351611054     0.000047233 -0.000062550  0.061153097
  length of vectors
     7.393123009  8.034634893 16.877568018     0.153467493  0.140854795  0.061153147

VASP's OUTCAR for polymorph F2, relaxed in r2SCAN+D3(BJ)
  FREE ENERGIE OF THE ION-ELECTRON SYSTEM (eV)
  ---------------------------------------------------
  free  energy   TOTEN  =     -1054.34906917 eV
  energy  without entropy=    -1054.34906917  energy(sigma->0) =    -1054.34906917
 Edisp (eV)   -6.28180
  in kB      -1.31772    -1.02742    -1.33540     0.01671    -0.22136    -0.02422
  external pressure =       -1.23 kB  Pullay stress =        0.00 kB
 VOLUME and BASIS-vectors are now :
 -----------------------------------------------------------------------------
  energy-cutoff  :      600.00
  volume of cell :     1744.97
      direct lattice vectors                 reciprocal lattice vectors
     7.391005911  0.001359533 -0.001773611     0.135305429 -0.022810821  0.006887073
     2.430823136 14.414275907 -0.014825637    -0.000017979  0.069356321 -0.021757017
     0.032514770  5.136715181 16.374628845     0.000014639  0.000060325  0.061051134
  length of vectors
     7.391006249 14.617813476 17.161450109     0.137387498  0.072688839  0.061051165

VASP's OUTCAR for polymorph F2, relaxed in r2SCAN+D4
  FREE ENERGIE OF THE ION-ELECTRON SYSTEM (eV)
  ---------------------------------------------------
  free  energy   TOTEN  =     -1052.94618893 eV
  energy  without entropy=    -1052.94618893  energy(sigma->0) =    -1052.94618893
  Edisp (eV):   -4.79401
  in kB      -1.32966    -1.07494    -1.36765     0.01511    -0.20524    -0.02048
  external pressure =       -1.26 kB  Pullay stress =        0.00 kB
 VOLUME and BASIS-vectors are now :
 -----------------------------------------------------------------------------
  energy-cutoff  :      600.00
  volume of cell :     1771.74
      direct lattice vectors                 reciprocal lattice vectors
     7.419709820  0.001417580 -0.002156008     0.134782469 -0.022628237  0.006831862
     2.440366277 14.524234043 -0.038170439    -0.000019411  0.068797033 -0.021565324
     0.031844164  5.149543030 16.427884805     0.000017644  0.000156881  0.060822899
  length of vectors
     7.419710269 14.727872184 17.216103120     0.136839414  0.072097818  0.060823103

VASP's OUTCAR for polymorph F2, relaxed in r2SCAN+rVV10
  FREE ENERGIE OF THE ION-ELECTRON SYSTEM (eV)
  ---------------------------------------------------
  free  energy   TOTEN  =     -1036.73741601 eV
  energy  without entropy=    -1036.73741601  energy(sigma->0) =    -1036.73741601
  in kB      -1.14047    -0.69313    -1.25774    -0.00649    -0.29374    -0.02095
  external pressure =       -1.03 kB  Pullay stress =        0.00 kB
 VOLUME and BASIS-vectors are now :
 -----------------------------------------------------------------------------
  energy-cutoff  :      600.00
  volume of cell :     1732.53
      direct lattice vectors                 reciprocal lattice vectors
     7.373366161 -0.002466984 -0.000376689     0.135615945 -0.022931458  0.006874643
     2.427184346 14.354319039  0.000082722     0.000022192  0.069661817 -0.021839812
     0.037974691  5.131715892 16.368524393     0.000003121 -0.000000880  0.061093130
  length of vectors
     7.373366583 14.558080194 17.154140634     0.137712733  0.073005114  0.061093131

VASP's OUTCAR for polymorph F3, relaxed in r2SCAN+D3(BJ)
  FREE ENERGIE OF THE ION-ELECTRON SYSTEM (eV)
  ---------------------------------------------------
  free  energy   TOTEN  =      -527.15821272 eV
  energy  without entropy=     -527.15821272  energy(sigma->0) =     -527.15821272
 Edisp (eV)   -3.12201
  in kB      -1.39210    -1.34121    -1.31736    -0.05367    -0.09546     0.07368
  external pressure =       -1.35 kB  Pullay stress =        0.00 kB
 VOLUME and BASIS-vectors are now :
 -----------------------------------------------------------------------------
  energy-cutoff  :      600.00
  volume of cell :      877.14
      direct lattice vectors                 reciprocal lattice vectors
     7.345074748  0.001029892  0.004539649     0.136159542 -0.022388484 -0.017392712
     1.200711678  7.304441312 -0.002703185    -0.000014440  0.136902535 -0.007695565
     2.239683986  0.919307592 16.350092507    -0.000037807  0.000028851  0.061165290
  length of vectors
     7.345076223  7.402471123 16.528364583     0.139079731  0.137118657  0.061165309

VASP's OUTCAR for polymorph F3, relaxed in r2SCAN+D4
  FREE ENERGIE OF THE ION-ELECTRON SYSTEM (eV)
  ---------------------------------------------------
  free  energy   TOTEN  =      -526.46034829 eV
  energy  without entropy=     -526.46034829  energy(sigma->0) =     -526.46034829
  Edisp (eV):   -2.38420
  in kB      -1.54895    -1.56690    -1.52159    -0.04917    -0.08770     0.07085
  external pressure =       -1.55 kB  Pullay stress =        0.00 kB
 VOLUME and BASIS-vectors are now :
 -----------------------------------------------------------------------------
  energy-cutoff  :      600.00
  volume of cell :      890.35
      direct lattice vectors                 reciprocal lattice vectors
     7.396333591 -0.006089367  0.015188609     0.135219870 -0.022171664 -0.017531386
     1.201992684  7.333972274 -0.004168037     0.000127859  0.136326478 -0.007607213
     2.278106757  0.913862251 16.415328111    -0.000125082  0.000055130  0.060932962
  length of vectors
     7.396351693  7.431820309 16.597828521     0.138142482  0.136538619  0.060933116

VASP's OUTCAR for polymorph F3, relaxed in r2SCAN+rVV10
  FREE ENERGIE OF THE ION-ELECTRON SYSTEM (eV)
  ---------------------------------------------------
  free  energy   TOTEN  =      -518.35338979 eV
  energy  without entropy=     -518.35338979  energy(sigma->0) =     -518.35338979
  in kB      -1.26085    -1.27192    -1.19051     0.04064    -0.07647     0.04906
  external pressure =       -1.24 kB  Pullay stress =        0.00 kB
 VOLUME and BASIS-vectors are now :
 -----------------------------------------------------------------------------
  energy-cutoff  :      600.00
  volume of cell :      872.39
      direct lattice vectors                 reciprocal lattice vectors
     7.321555602  0.006916549  0.010013854     0.136627442 -0.022276667 -0.017110194
     1.188959825  7.293840333 -0.002215931    -0.000118814  0.137118973 -0.007837583
     2.199055949  0.935953290 16.341221493    -0.000083741  0.000032245  0.061204358
  length of vectors
     7.321565717  7.390110769 16.515065107     0.139485005  0.137342836  0.061204424

VASP's OUTCAR for polymorph S7, relaxed in r2SCAN+D3(BJ)
  FREE ENERGIE OF THE ION-ELECTRON SYSTEM (eV)
  ---------------------------------------------------
  free  energy   TOTEN  =     -1054.33815426 eV
  energy  without entropy=    -1054.33815426  energy(sigma->0) =    -1054.33815426
 Edisp (eV)   -6.27140
  in kB      -1.35770    -1.25815    -1.40226     0.09905    -0.15760    -0.02577
  external pressure =       -1.34 kB  Pullay stress =        0.00 kB
 VOLUME and BASIS-vectors are now :
 -----------------------------------------------------------------------------
  energy-cutoff  :      600.00
  volume of cell :     1747.63
      direct lattice vectors                 reciprocal lattice vectors
     7.401233625  0.000109331  0.001367761     0.135111914 -0.009795012  0.004553343
     1.103719503 15.215509353 -0.019669282     0.000004741  0.065682116 -0.030906584
     0.006391301  7.297872069 15.509307485    -0.000011909  0.000084163  0.064437813
  length of vectors
     7.401233752 15.255500926 17.140524970     0.135542999  0.072590339  0.064437869

VASP's OUTCAR for polymorph S7, relaxed in r2SCAN+D4
  FREE ENERGIE OF THE ION-ELECTRON SYSTEM (eV)
  ---------------------------------------------------
  free  energy   TOTEN  =     -1052.93355724 eV
  energy  without entropy=    -1052.93355724  energy(sigma->0) =    -1052.93355724
  Edisp (eV):   -4.75661
  in kB      -2.05298    -1.88707    -2.07405     0.07428    -0.17384    -0.01991
  external pressure =       -2.00 kB  Pullay stress =        0.00 kB
 VOLUME and BASIS-vectors are now :
 -----------------------------------------------------------------------------
  energy-cutoff  :      600.00
  volume of cell :     1786.00
      direct lattice vectors                 reciprocal lattice vectors
     7.440835929  0.002427149  0.000049232     0.134396644 -0.009724520  0.004524680
     1.114385044 15.373633699 -0.059318657    -0.000020978  0.064930065 -0.030552672
     0.005933685  7.333470759 15.584974414    -0.000000504  0.000247164  0.064048064
  length of vectors
     7.440836325 15.414084009 17.224147470     0.134823948  0.071759177  0.064048541

VASP's OUTCAR for polymorph S7, relaxed in r2SCAN+rVV10
  FREE ENERGIE OF THE ION-ELECTRON SYSTEM (eV)
  ---------------------------------------------------
  free  energy   TOTEN  =     -1036.72761051 eV
  energy  without entropy=    -1036.72761051  energy(sigma->0) =    -1036.72761051
  in kB      -1.45558    -1.18717    -1.49484    -0.13294     0.23868    -0.02860
  external pressure =       -1.38 kB  Pullay stress =        0.00 kB
 VOLUME and BASIS-vectors are now :
 -----------------------------------------------------------------------------
  energy-cutoff  :      600.00
  volume of cell :     1738.24
      direct lattice vectors                 reciprocal lattice vectors
     7.389051023  0.004332746  0.003353722     0.135327454  0.009898617  0.004667034
    -1.110584807 15.177084120  0.012956998    -0.000052729  0.065858409  0.031089786
     0.000664774 -7.313748321 15.492929307    -0.000029250 -0.000057221  0.064518562
  length of vectors
     7.389053054 15.217668970 17.132477154     0.135769229  0.072827931  0.064518594

VASP's OUTCAR for polymorph S19, relaxed in r2SCAN+D3(BJ)
  FREE ENERGIE OF THE ION-ELECTRON SYSTEM (eV)
  ---------------------------------------------------
  free  energy   TOTEN  =      -527.17237067 eV
  energy  without entropy=     -527.17237067  energy(sigma->0) =     -527.17237067
 Edisp (eV)   -3.14341
  in kB      -1.16709    -1.19568    -1.07512    -0.05186    -0.10887    -0.04472
  external pressure =       -1.15 kB  Pullay stress =        0.00 kB
 VOLUME and BASIS-vectors are now :
 -----------------------------------------------------------------------------
  energy-cutoff  :      600.00
  volume of cell :      872.08
      direct lattice vectors                 reciprocal lattice vectors
     7.406155385  0.000816457 -0.000584512     0.135022882 -0.000664311 -0.000166720
     0.039802759  8.092041221 -0.008098689    -0.000014252  0.123570300 -0.007976926
     0.022587412  0.939285770 14.550405519     0.000005416  0.000068752  0.068722160
  length of vectors
     7.406155453  8.092143163 14.580708786     0.135024619  0.123827504  0.068722195

VASP's OUTCAR for polymorph S19, relaxed in r2SCAN+D4
  FREE ENERGIE OF THE ION-ELECTRON SYSTEM (eV)
  ---------------------------------------------------
  free  energy   TOTEN  =      -526.46851686 eV
  energy  without entropy=     -526.46851686  energy(sigma->0) =     -526.46851686
  Edisp (eV):   -2.40243
  in kB      -1.83088    -1.89936    -1.74905     0.07958    -0.00409    -0.07514
  external pressure =       -1.83 kB  Pullay stress =        0.00 kB
 VOLUME and BASIS-vectors are now :
 -----------------------------------------------------------------------------
  energy-cutoff  :      600.00
  volume of cell :      884.14
      direct lattice vectors                 reciprocal lattice vectors
     7.430049643  0.001399888 -0.002097094     0.134588690 -0.000671461 -0.000139812
     0.040564980  8.135811796 -0.023525270    -0.000025328  0.122891216 -0.007703301
     0.019764264  0.916662487 14.623506199     0.000019260  0.000197602  0.068370640
  length of vectors
     7.430050070  8.135946935 14.652221479     0.134590437  0.123132418  0.068370929

VASP's OUTCAR for polymorph S19, relaxed in r2SCAN+rVV10
  FREE ENERGIE OF THE ION-ELECTRON SYSTEM (eV)
  ---------------------------------------------------
  free  energy   TOTEN  =      -518.36773059 eV
  energy  without entropy=     -518.36773059  energy(sigma->0) =     -518.36773059
  in kB      -1.03023    -1.06002    -0.94258    -0.00050    -0.10640    -0.06724
  external pressure =       -1.01 kB  Pullay stress =        0.00 kB
 VOLUME and BASIS-vectors are now :
 -----------------------------------------------------------------------------
  energy-cutoff  :      600.00
  volume of cell :      866.70
      direct lattice vectors                 reciprocal lattice vectors
     7.391804503  0.006149473 -0.004039744     0.135285275 -0.000539077 -0.000249792
     0.032118502  8.066472383 -0.013162192    -0.000107666  0.123956795 -0.008311459
     0.030719325  0.974560169 14.534157337     0.000037505  0.000112106  0.068795842
  length of vectors
     7.391808165  8.066547064 14.566826720     0.135286580  0.124235176  0.068795944

VASP's OUTCAR for polymorph S36, relaxed in r2SCAN+D3(BJ)
  FREE ENERGIE OF THE ION-ELECTRON SYSTEM (eV)
  ---------------------------------------------------
  free  energy   TOTEN  =     -1054.29506219 eV
  energy  without entropy=    -1054.29506219  energy(sigma->0) =    -1054.29506219
 Edisp (eV)   -6.27841
  in kB      -1.38236    -1.14852    -1.37352    -0.09886     0.16911    -0.04597
  external pressure =       -1.30 kB  Pullay stress =        0.00 kB
 VOLUME and BASIS-vectors are now :
 -----------------------------------------------------------------------------
  energy-cutoff  :      600.00
  volume of cell :     1746.59
      direct lattice vectors                 reciprocal lattice vectors
     7.395208789  0.000888753  0.001600534     0.135222634  0.000142315  0.000165343
    -0.015208534 14.451776863 -0.000995038    -0.000012968  0.069197110  0.021492989
    -0.014640744 -5.076195747 16.342905381    -0.000013244  0.000004199  0.061189923
  length of vectors
     7.395209016 14.451784900 17.113110001     0.135222810  0.072458186  0.061189925

VASP's OUTCAR for polymorph S36, relaxed in r2SCAN+D4
  FREE ENERGIE OF THE ION-ELECTRON SYSTEM (eV)
  ---------------------------------------------------
  free  energy   TOTEN  =     -1052.89331782 eV
  energy  without entropy=    -1052.89331782  energy(sigma->0) =    -1052.89331782
  Edisp (eV):   -4.78759
  in kB      -1.37838    -1.21174    -1.37223    -0.08549     0.14685    -0.04073
  external pressure =       -1.32 kB  Pullay stress =        0.00 kB
 VOLUME and BASIS-vectors are now :
 -----------------------------------------------------------------------------
  energy-cutoff  :      600.00
  volume of cell :     1774.62
      direct lattice vectors                 reciprocal lattice vectors
     7.422830309 -0.000147854  0.001436143     0.134719472  0.000159673  0.000167612
    -0.017299930 14.575928796  0.019456540    -0.000002759  0.068577803  0.021318310
    -0.014357568 -5.096682820 16.395261626    -0.000011797 -0.000081396  0.060967919
  length of vectors
     7.422830450 14.575952049 17.169187101     0.134719671  0.071814939  0.060967974

VASP's OUTCAR for polymorph S36, relaxed in r2SCAN+rVV10
  FREE ENERGIE OF THE ION-ELECTRON SYSTEM (eV)
  ---------------------------------------------------
  free  energy   TOTEN  =     -1036.68005923 eV
  energy  without entropy=    -1036.68005923  energy(sigma->0) =    -1036.68005923
  in kB      -1.96917    -1.83808    -1.95276    -0.07944     0.15394    -0.04113
  external pressure =       -1.92 kB  Pullay stress =        0.00 kB
 VOLUME and BASIS-vectors are now :
 -----------------------------------------------------------------------------
  energy-cutoff  :      600.00
  volume of cell :     1748.47
      direct lattice vectors                 reciprocal lattice vectors
     7.394104127  0.007457813  0.001833403     0.135242535  0.000294778  0.000228131
    -0.031536540 14.466371334  0.003122332    -0.000075047  0.069121031  0.021498638
    -0.016490417 -5.083757822 16.344911695    -0.000015156 -0.000013237  0.061176987
  length of vectors
     7.394108115 14.466406046 17.117272091     0.135243048  0.072387251  0.061176991

VASP's OUTCAR for polymorph S37, relaxed in r2SCAN+D3(BJ)
  FREE ENERGIE OF THE ION-ELECTRON SYSTEM (eV)
  ---------------------------------------------------
  free  energy   TOTEN  =      -527.13949410 eV
  energy  without entropy=     -527.13949410  energy(sigma->0) =     -527.13949410
 Edisp (eV)   -3.13170
  in kB      -1.28586    -1.32987    -1.33206    -0.25323    -0.00399    -0.00249
  external pressure =       -1.32 kB  Pullay stress =        0.00 kB
 VOLUME and BASIS-vectors are now :
 -----------------------------------------------------------------------------
  energy-cutoff  :      600.00
  volume of cell :      875.41
      direct lattice vectors                 reciprocal lattice vectors
     6.925145227  0.001168475 -0.000826703     0.144401657 -0.002126888 -0.000050358
     0.108834686  7.389164568 -0.000372351    -0.000022838  0.135333631 -0.000030065
     0.006021985  0.003801541 17.107582796     0.000006978  0.000002843  0.058453609
  length of vectors
     6.925145375  7.389966044 17.107584278     0.144417328  0.135333637  0.058453609

VASP's OUTCAR for polymorph S37, relaxed in r2SCAN+D4
  FREE ENERGIE OF THE ION-ELECTRON SYSTEM (eV)
  ---------------------------------------------------
  free  energy   TOTEN  =      -526.43795473 eV
  energy  without entropy=     -526.43795473  energy(sigma->0) =     -526.43795473
  Edisp (eV):   -2.38768
  in kB      -1.27071    -1.35640    -1.38355    -0.21780    -0.00291    -0.00494
  external pressure =       -1.34 kB  Pullay stress =        0.00 kB
 VOLUME and BASIS-vectors are now :
 -----------------------------------------------------------------------------
  energy-cutoff  :      600.00
  volume of cell :      889.61
      direct lattice vectors                 reciprocal lattice vectors
     6.986780058 -0.001890698 -0.000741044     0.143126886 -0.002055324 -0.000052120
     0.106522941  7.417964074 -0.000411081     0.000036477  0.134807353 -0.000029254
     0.006304064  0.003723160 17.164763497     0.000006180  0.000003140  0.058258883
  length of vectors
     6.986780353  7.418728887 17.164765058     0.143141652  0.134807361  0.058258883

VASP's OUTCAR for polymorph S37, relaxed in r2SCAN+rVV10
  FREE ENERGIE OF THE ION-ELECTRON SYSTEM (eV)
  ---------------------------------------------------
  free  energy   TOTEN  =      -518.33327240 eV
  energy  without entropy=     -518.33327240  energy(sigma->0) =     -518.33327240
  in kB      -1.24801    -1.34860    -1.39597    -0.26250    -0.00504    -0.00763
  external pressure =       -1.33 kB  Pullay stress =        0.00 kB
 VOLUME and BASIS-vectors are now :
 -----------------------------------------------------------------------------
  energy-cutoff  :      600.00
  volume of cell :      869.19
      direct lattice vectors                 reciprocal lattice vectors
     6.897520491  0.013184187 -0.001610708     0.144983110 -0.001830472 -0.000101074
     0.093066607  7.371445228 -0.001366884    -0.000259324  0.135661871 -0.000061384
     0.012015803  0.007758299 17.095351270     0.000013639  0.000010675  0.058495420
  length of vectors
     6.897533279  7.372032827 17.095357254     0.144994700  0.135662133  0.058495423

VASP's OUTCAR for polymorph S191, relaxed in r2SCAN+D3(BJ)
  FREE ENERGIE OF THE ION-ELECTRON SYSTEM (eV)
  ---------------------------------------------------
  free  energy   TOTEN  =      -526.96151406 eV
  energy  without entropy=     -526.96151406  energy(sigma->0) =     -526.96151406
 Edisp (eV)   -3.11969
  in kB      -1.39261    -1.94549    -1.39814     0.00000     0.00000     0.36066
  external pressure =       -1.58 kB  Pullay stress =        0.00 kB
 VOLUME and BASIS-vectors are now :
 -----------------------------------------------------------------------------
  energy-cutoff  :      600.00
  volume of cell :      879.09
      direct lattice vectors                 reciprocal lattice vectors
     7.258321453  0.000000000 -0.003010149     0.137783105 -0.000000000  0.024606717
     0.000000000  8.800963603  0.000000000     0.000000000  0.113623922  0.000000000
    -2.457870470 -0.000000000 13.762625161     0.000030136 -0.000000000  0.072665938
  length of vectors
     7.258322077  8.800963603 13.980378341     0.139963119  0.113623922  0.072665944

VASP's OUTCAR for polymorph S191, relaxed in r2SCAN+D4
  FREE ENERGIE OF THE ION-ELECTRON SYSTEM (eV)
  ---------------------------------------------------
  free  energy   TOTEN  =      -526.26268196 eV
  energy  without entropy=     -526.26268196  energy(sigma->0) =     -526.26268196
  Edisp (eV):   -2.38618
  in kB      -1.40403    -1.94090    -1.31872     0.00000     0.00000     0.35607
  external pressure =       -1.55 kB  Pullay stress =        0.00 kB
 VOLUME and BASIS-vectors are now :
 -----------------------------------------------------------------------------
  energy-cutoff  :      600.00
  volume of cell :      890.58
      direct lattice vectors                 reciprocal lattice vectors
     7.279647898  0.000000000 -0.001183693     0.137373250  0.000000000  0.024405427
     0.000000000  8.829533420  0.000000000     0.000000000  0.113256268  0.000000000
    -2.461621304  0.000000000 13.855972246     0.000011736  0.000000000  0.072173130
  length of vectors
     7.279647994  8.829533420 14.072936663     0.139524315  0.113256268  0.072173131

VASP's OUTCAR for polymorph S191, relaxed in r2SCAN+rVV10
  FREE ENERGIE OF THE ION-ELECTRON SYSTEM (eV)
  ---------------------------------------------------
  free  energy   TOTEN  =      -518.15372983 eV
  energy  without entropy=     -518.15372983  energy(sigma->0) =     -518.15372983
  in kB      -1.51641    -2.12505    -1.39828     0.00000     0.00000     0.32866
  external pressure =       -1.68 kB  Pullay stress =        0.00 kB
 VOLUME and BASIS-vectors are now :
 -----------------------------------------------------------------------------
  energy-cutoff  :      600.00
  volume of cell :      874.27
      direct lattice vectors                 reciprocal lattice vectors
     7.252014633  0.000000000 -0.013499322     0.137938093  0.000000000  0.024376553
    -0.000000000  8.790103160  0.000000000     0.000000000  0.113764308  0.000000000
    -2.424518125 -0.000000000 13.719470541     0.000135725  0.000000000  0.072913096
  length of vectors
     7.252027197  8.790103160 13.932055127     0.140075457  0.113764308  0.072913222

VASP's OUTCAR for polymorph S174, relaxed in r2SCAN+D3(BJ)
  FREE ENERGIE OF THE ION-ELECTRON SYSTEM (eV)
  ---------------------------------------------------
  free  energy   TOTEN  =      -526.98273675 eV
  energy  without entropy=     -526.98273675  energy(sigma->0) =     -526.98273675
 Edisp (eV)   -3.12760
  in kB      -2.18545    -1.57253    -1.69675     0.00000     0.00000     0.00980
  external pressure =       -1.82 kB  Pullay stress =        0.00 kB
 VOLUME and BASIS-vectors are now :
 -----------------------------------------------------------------------------
  energy-cutoff  :      600.00
  volume of cell :      877.31
      direct lattice vectors                 reciprocal lattice vectors
    -0.000000000 -7.265923403 -0.000000000     0.000000000 -0.137628756  0.000000000
    -8.788563097 -0.000000000 -0.002449521    -0.113784062  0.000000000 -0.000648762
     0.078333159  0.000000000-13.738577167     0.000020287  0.000000000 -0.072787626
  length of vectors
     7.265923403  8.788563438 13.738800481     0.137628756  0.113785912  0.072787628

VASP's OUTCAR for polymorph S174, relaxed in r2SCAN+D4
  FREE ENERGIE OF THE ION-ELECTRON SYSTEM (eV)
  ---------------------------------------------------
  free  energy   TOTEN  =      -526.28087923 eV
  energy  without entropy=     -526.28087923  energy(sigma->0) =     -526.28087923
  Edisp (eV):   -2.39066
  in kB      -2.06613    -1.49059    -1.56163     0.00000     0.00000     0.00826
  external pressure =       -1.71 kB  Pullay stress =        0.00 kB
 VOLUME and BASIS-vectors are now :
 -----------------------------------------------------------------------------
  energy-cutoff  :      600.00
  volume of cell :      889.23
      direct lattice vectors                 reciprocal lattice vectors
     0.000000000 -7.287345479  0.000000000     0.000000000 -0.137224179  0.000000000
    -8.817950546  0.000000000 -0.002795239    -0.113404833  0.000000000 -0.000639784
     0.078068682  0.000000000-13.838057707     0.000022907  0.000000000 -0.072264348
  length of vectors
     7.287345479  8.817950990 13.838277921     0.137224179  0.113406638  0.072264351

VASP's OUTCAR for polymorph S174, relaxed in r2SCAN+rVV10
  FREE ENERGIE OF THE ION-ELECTRON SYSTEM (eV)
  ---------------------------------------------------
  free  energy   TOTEN  =      -518.17582246 eV
  energy  without entropy=     -518.17582246  energy(sigma->0) =     -518.17582246
  in kB      -2.34244    -1.69000    -1.76374     0.00000     0.00000     0.00011
  external pressure =       -1.93 kB  Pullay stress =        0.00 kB
 VOLUME and BASIS-vectors are now :
 -----------------------------------------------------------------------------
  energy-cutoff  :      600.00
  volume of cell :      872.53
      direct lattice vectors                 reciprocal lattice vectors
     0.000000000 -7.259994038  0.000000000    -0.000000000 -0.137741160  0.000000000
    -8.778406884  0.000000000 -0.001576674    -0.113915760 -0.000000000 -0.000703237
     0.084517668 -0.000000000-13.690824046     0.000013119  0.000000000 -0.073041541
  length of vectors
     7.259994038  8.778407025 13.691084921     0.137741160  0.113917931  0.073041543

VASP's OUTCAR for polymorph S169, relaxed in r2SCAN+D3(BJ)
  FREE ENERGIE OF THE ION-ELECTRON SYSTEM (eV)
  ---------------------------------------------------
  free  energy   TOTEN  =     -1053.97302385 eV
  energy  without entropy=    -1053.97302385  energy(sigma->0) =    -1053.97302385
 Edisp (eV)   -6.25875
  in kB      -1.42549    -1.25711    -1.40006     0.04445    -0.08780     0.02337
  external pressure =       -1.36 kB  Pullay stress =        0.00 kB
 VOLUME and BASIS-vectors are now :
 -----------------------------------------------------------------------------
  energy-cutoff  :      600.00
  volume of cell :     1752.23
      direct lattice vectors                 reciprocal lattice vectors
     7.337391682 -0.002118340  0.000321787     0.136284848 -0.010887319  0.005048827
     1.219315818 15.255344952 -0.016729107     0.000020266  0.065515395 -0.030805208
     0.008078164  7.356525508 15.645595808    -0.000002781  0.000070276  0.063882708
  length of vectors
     7.337391995 15.304004722 17.288817223     0.136812223  0.072396327  0.063882747

VASP's OUTCAR for polymorph S169, relaxed in r2SCAN+D4
  FREE ENERGIE OF THE ION-ELECTRON SYSTEM (eV)
  ---------------------------------------------------
  free  energy   TOTEN  =     -1052.57156101 eV
  energy  without entropy=    -1052.57156101  energy(sigma->0) =    -1052.57156101
  Edisp (eV):   -4.79564
  in kB      -1.80955    -1.62626    -1.74040     0.00652    -0.07755     0.04920
  external pressure =       -1.73 kB  Pullay stress =        0.00 kB
 VOLUME and BASIS-vectors are now :
 -----------------------------------------------------------------------------
  energy-cutoff  :      600.00
  volume of cell :     1771.87
      direct lattice vectors                 reciprocal lattice vectors
     7.358703691 -0.001330722  0.000106756     0.135891466 -0.010842475  0.005025206
     1.224503954 15.331900782 -0.032613355     0.000012227  0.065157337 -0.030637904
     0.008437041  7.377177033 15.688975155    -0.000000899  0.000135519  0.063675304
  length of vectors
     7.358703812 15.380756001 17.336861122     0.136415918  0.072001110  0.063675448

VASP's OUTCAR for polymorph S169, relaxed in r2SCAN+rVV10
  FREE ENERGIE OF THE ION-ELECTRON SYSTEM (eV)
  ---------------------------------------------------
  free  energy   TOTEN  =     -1036.35925623 eV
  energy  without entropy=    -1036.35925623  energy(sigma->0) =    -1036.35925623
  in kB      -1.04425    -0.85924    -1.03880     0.05236    -0.11183     0.02342
  external pressure =       -0.98 kB  Pullay stress =        0.00 kB
 VOLUME and BASIS-vectors are now :
 -----------------------------------------------------------------------------
  energy-cutoff  :      600.00
  volume of cell :     1736.92
      direct lattice vectors                 reciprocal lattice vectors
     7.323278438 -0.002805906  0.000086302     0.136546581 -0.011021597  0.005102005
     1.227176615 15.190394108 -0.028296812     0.000025566  0.065771115 -0.031080201
     0.012139181  7.371533609 15.599458039    -0.000000709  0.000119367  0.064048385
  length of vectors
     7.323278976 15.239909328 17.253485046     0.137085648  0.072744891  0.064048496

VASP's OUTCAR for ScI3, relaxed in r2SCAN+D3(BJ)
  FREE ENERGIE OF THE ION-ELECTRON SYSTEM (eV)
  ---------------------------------------------------
  free  energy   TOTEN  =      -187.77310874 eV
  energy  without entropy=     -187.77310874  energy(sigma->0) =     -187.77310874
 Edisp (eV)   -1.17992
  in kB      -1.61480    -1.61480    -1.66423    -0.00000     0.00000    -0.00000
  external pressure =       -1.63 kB  Pullay stress =        0.00 kB
 VOLUME and BASIS-vectors are now :
 -----------------------------------------------------------------------------
  energy-cutoff  :      600.00
  volume of cell :      306.52
      direct lattice vectors                 reciprocal lattice vectors
    -3.596281356  6.228942027 -0.000000000    -0.139032503  0.080270453  0.048721843
     3.596281356  6.228942027  0.000000000     0.139032503  0.080270453 -0.097443685
    -3.596281356 -2.076314009 -6.841558422     0.000000000  0.000000000 -0.146165528
  length of vectors
     7.192562713  7.192562713  8.003201928     0.167771275  0.187799506  0.146165528

VASP's OUTCAR for ScI3, relaxed in r2SCAN+D4
  FREE ENERGIE OF THE ION-ELECTRON SYSTEM (eV)
  ---------------------------------------------------
  free  energy   TOTEN  =      -187.49235687 eV
  energy  without entropy=     -187.49235687  energy(sigma->0) =     -187.49235687
  Edisp (eV):   -0.88363
  in kB      -1.58085    -1.58085    -1.60444    -0.00000     0.00000    -0.00000
  external pressure =       -1.59 kB  Pullay stress =        0.00 kB
 VOLUME and BASIS-vectors are now :
 -----------------------------------------------------------------------------
  energy-cutoff  :      600.00
  volume of cell :      311.18
      direct lattice vectors                 reciprocal lattice vectors
    -3.609433283  6.251721833 -0.000000000    -0.138525902  0.079977967  0.048343296
     3.609433283  6.251721833 -0.000000000     0.138525902  0.079977967 -0.096686592
    -3.609433283 -2.083907278 -6.895130477     0.000000000 -0.000000000 -0.145029888
  length of vectors
     7.218866566  7.218866566  8.056891613     0.167101690  0.186906922  0.145029888

VASP's OUTCAR for ScI3, relaxed in r2SCAN+rVV10
  FREE ENERGIE OF THE ION-ELECTRON SYSTEM (eV)
  ---------------------------------------------------
  free  energy   TOTEN  =      -184.68621399 eV
  energy  without entropy=     -184.68621399  energy(sigma->0) =     -184.68621399
  in kB      -1.50644    -1.50644    -1.59547     0.00000    -0.00000    -0.00000
  external pressure =       -1.54 kB  Pullay stress =        0.00 kB
 VOLUME and BASIS-vectors are now :
 -----------------------------------------------------------------------------
  energy-cutoff  :      600.00
  volume of cell :      305.08
      direct lattice vectors                 reciprocal lattice vectors
    -7.184846088 -0.000000000  0.000000000    -0.139181826 -0.080356665  0.097691309
     3.592423044 -6.222259235 -0.000000000     0.000000000 -0.160713330  0.048845655
     3.592423044  2.074086412  6.824216726     0.000000000 -0.000000000  0.146536964
  length of vectors
     7.184846088  7.184846088  7.986067349     0.188075427  0.167972237  0.146536964

VASP's OUTCAR for SnI2, relaxed in r2SCAN+D3(BJ)
  FREE ENERGIE OF THE ION-ELECTRON SYSTEM (eV)
  ---------------------------------------------------
  free  energy   TOTEN  =      -758.90166349 eV
  energy  without entropy=     -758.90166349  energy(sigma->0) =     -758.90166349
 Edisp (eV)   -4.14653
  in kB       0.10032     0.10032     1.41142     0.00000     0.00000    -0.00000
  external pressure =        0.54 kB  Pullay stress =        0.00 kB
 VOLUME and BASIS-vectors are now :
 -----------------------------------------------------------------------------
  energy-cutoff  :      600.00
  volume of cell :     1240.49
      direct lattice vectors                 reciprocal lattice vectors
     4.505333930  0.000000000  0.000000000     0.221959130  0.128148164  0.000000000
    -2.252666965  3.901733636  0.000000000     0.000000000  0.256296327  0.000000000
     0.000000000  0.000000000 70.568063927     0.000000000  0.000000000  0.014170716
  length of vectors
     4.505333930  4.505333930 70.568063927     0.256296327  0.256296327  0.014170716

VASP's OUTCAR for SnI2, relaxed in r2SCAN+D4
  FREE ENERGIE OF THE ION-ELECTRON SYSTEM (eV)
  ---------------------------------------------------
  free  energy   TOTEN  =      -758.12533874 eV
  energy  without entropy=     -758.12533874  energy(sigma->0) =     -758.12533874
  Edisp (eV):   -3.33939
  in kB      -1.52964    -1.52964    -0.50304     0.00000    -0.00000    -0.00000
  external pressure =       -1.19 kB  Pullay stress =        0.00 kB
 VOLUME and BASIS-vectors are now :
 -----------------------------------------------------------------------------
  energy-cutoff  :      600.00
  volume of cell :     1250.47
      direct lattice vectors                 reciprocal lattice vectors
     4.512670522  0.000000000  0.000000000     0.221598274  0.127939823  0.000000000
    -2.256335261  3.908087311  0.000000000     0.000000000  0.255879647  0.000000000
     0.000000000  0.000000000 70.904802543     0.000000000  0.000000000  0.014103417
  length of vectors
     4.512670522  4.512670522 70.904802543     0.255879647  0.255879647  0.014103417

VASP's OUTCAR for SnI2, relaxed in r2SCAN+rVV10
  FREE ENERGIE OF THE ION-ELECTRON SYSTEM (eV)
  ---------------------------------------------------
  free  energy   TOTEN  =      -745.79629084 eV
  energy  without entropy=     -745.79629084  energy(sigma->0) =     -745.79629084
  in kB       0.08351     0.08351    -0.01674     0.00000    -0.00000     0.00000
  external pressure =        0.05 kB  Pullay stress =        0.00 kB
 VOLUME and BASIS-vectors are now :
 -----------------------------------------------------------------------------
  energy-cutoff  :      600.00
  volume of cell :     1222.95
      direct lattice vectors                 reciprocal lattice vectors
     4.478578237  0.000000000  0.000000000     0.223285147  0.128913740 -0.000000000
    -2.239289118  3.878562526  0.000000000    -0.000000000  0.257827479  0.000000000
     0.000000000  0.000000000 70.404285783     0.000000000 -0.000000000  0.014203681
  length of vectors
     4.478578237  4.478578237 70.404285783     0.257827479  0.257827479  0.014203681

VASP's OUTCAR for SnI2 gas, relaxed in r2SCAN+D3(BJ)
  FREE ENERGIE OF THE ION-ELECTRON SYSTEM (eV)
  ---------------------------------------------------
  free  energy   TOTEN  =       -74.42553726 eV
  energy  without entropy=      -74.42553726  energy(sigma->0) =      -74.42553726
 Edisp (eV)   -0.03617
  in kB      -0.01028    -0.01275    -0.01559    -0.00094    -0.00066     0.00048
  external pressure =       -0.01 kB  Pullay stress =        0.00 kB
 VOLUME and BASIS-vectors are now :
 -----------------------------------------------------------------------------
  energy-cutoff  :      600.00
  volume of cell :     2516.21
      direct lattice vectors                 reciprocal lattice vectors
    12.942840000  0.000000000  0.000000000     0.077262795 -0.000000000 -0.000000000
     0.000000000 13.255650000 -0.000000000    -0.000000000  0.075439530  0.000000000
     0.000000000 -0.000000000 14.666170000    -0.000000000  0.000000000  0.068184127
  length of vectors
    12.942840000 13.255650000 14.666170000     0.077262795  0.075439530  0.068184127

VASP's OUTCAR for SnI2 gas, relaxed in r2SCAN+D4
  FREE ENERGIE OF THE ION-ELECTRON SYSTEM (eV)
  ---------------------------------------------------
  free  energy   TOTEN  =       -74.41842300 eV
  energy  without entropy=      -74.41842300  energy(sigma->0) =      -74.41842300
  Edisp (eV):   -0.02906
  in kB      -0.01004    -0.01262    -0.01573    -0.00096    -0.00063     0.00045
  external pressure =       -0.01 kB  Pullay stress =        0.00 kB
 VOLUME and BASIS-vectors are now :
 -----------------------------------------------------------------------------
  energy-cutoff  :      600.00
  volume of cell :     2516.21
      direct lattice vectors                 reciprocal lattice vectors
    12.942840000  0.000000000  0.000000000     0.077262795 -0.000000000 -0.000000000
     0.000000000 13.255650000 -0.000000000     0.000000000  0.075439530  0.000000000
     0.000000000 -0.000000000 14.666170000     0.000000000  0.000000000  0.068184127
  length of vectors
    12.942840000 13.255650000 14.666170000     0.077262795  0.075439530  0.068184127

VASP's OUTCAR for SnI2 gas, relaxed in r2SCAN+rVV10
  FREE ENERGIE OF THE ION-ELECTRON SYSTEM (eV)
  ---------------------------------------------------
  free  energy   TOTEN  =       -73.04453133 eV
  energy  without entropy=      -73.04453133  energy(sigma->0) =      -73.04453133
  in kB      -0.01005    -0.01355    -0.01169    -0.00179     0.00428    -0.00358
  external pressure =       -0.01 kB  Pullay stress =        0.00 kB
 VOLUME and BASIS-vectors are now :
 -----------------------------------------------------------------------------
  energy-cutoff  :      600.00
  volume of cell :     2516.21
      direct lattice vectors                 reciprocal lattice vectors
    12.942840000  0.000000000  0.000000000     0.077262795 -0.000000000 -0.000000000
     0.000000000 13.255650000 -0.000000000    -0.000000000  0.075439530  0.000000000
     0.000000000 -0.000000000 14.666170000    -0.000000000  0.000000000  0.068184127
  length of vectors
    12.942840000 13.255650000 14.666170000     0.077262795  0.075439530  0.068184127
